# A search for the easiest sulfiding for S1: Al5N3P2O12

Its self-consistent runs, the preliminary ones and those for corrections included. Energies and band edges depend on the cutoff and k-points, and different programs and functionals share no zero
| Program | Functional | Cutoff (eV) | Cell | Å³/atom | k-points | Energy (eV) | Pressure (GPa) | Largest force (eV/Å) |
| --- | --- | --- | --- | --- | --- | --- | --- | --- |
| VASP | r2scan+rvv10 (spin) | 500 | N4 | 22.291 | 15 | −36.05273 |  | 0.8849 |
| VASP | r2scan+rvv10 | 600 | N4 | 20.298 | 9 | −36.10098 | 0.019 | 0.0264 |
| VASP | r2scan+rvv10 | 600 | N4 | 20.013 | 9 | −36.10137 | 0.050 | 0.0315 |
| VASP | r2scan+rvv10 | 600 | N4 | 20.013 | 39 | −36.10162 | −0.013 | 0.0309 |
| VASP | r2scan+rvv10 (spin) | 500 | Al4O6 | 8.514 | 13 | −95.09788 |  | 0.0294 |
| VASP | r2scan+rvv10 | 600 | Al4O6 | 8.441 | 10 | −95.10422 | 0.030 | 0.0027 |
| VASP | r2scan+rvv10 | 600 | Al4O6 | 8.441 | 32 | −95.10554 | 0.064 | 0.0028 |
| VASP | r2scan+rvv10 (spin) | 500 | P6N10 | 12.344 | 12 | −150.25717 |  | 0.0940 |
| VASP | r2scan+rvv10 | 600 | P6N10 | 12.199 | 10 | −150.32296 | −0.011 | 0.0269 |
| VASP | r2scan+rvv10 | 600 | P6N10 | 12.199 | 39 | −150.32300 | −0.020 | 0.0254 |
| VASP | r2scan+rvv10 (spin) | 500 | Al6P6O24 | 13.251 | 6 | −335.39724 |  | 0.1017 |
| VASP | r2scan+rvv10 | 600 | Al6P6O24 | 12.320 | 6 | −335.66631 | −0.069 | 0.0265 |
| VASP | r2scan+rvv10 | 600 | Al6P6O24 | 12.320 | 18 | −335.66631 | −0.081 | 0.0267 |
| VASP | r2scan+rvv10 (spin) | 500 | Al3P3O12 | 13.005 | 7 | −167.78869 |  | 0.0432 |
| VASP | r2scan+rvv10 | 600 | Al3P3O12 | 12.498 | 7 | −167.84799 | 0.056 | 0.0208 |
| VASP | r2scan+rvv10 | 600 | Al3P3O12 | 12.498 | 17 | −167.84807 | 0.032 | 0.0203 |
| VASP | r2scan+rvv10 | 600 | S1H2 | 650.000 | 1 | −14.82476 | −0.001 | 0.0001 |
| VASP | r2scan+rvv10 | 600 | S1H2 | 650.000 | 1 | −14.82476 | −0.001 | 0.0002 |
| VASP | r2scan+rvv10 | 600 | O1H2 | 650.000 | 1 | −15.06426 | −0.002 | 0.0012 |
